# Tests for magnetic moments: V3Sn5ClO12

The nominal charges in V3Sn5ClO12 are V +5, Sn +2, Cl -1 and O -2.

Our DFT code, spin-polarised r²SCAN+U with U in eV of V 4.56, polymorph F2 (state F2-1), seeded moments: free atoms (some lines and columns)
Crystal: 42 atoms, lattice volume = 557.135 Å³
Starting moments: Σ|m| = 9.02 μB on 7 of 42 sites
SCF iter   1: F=-93547.720793 eV  dr2=1.80e2  M=10.000 μB ∫|m|=13.512 μB
SCF iter   2: F=-93632.602802 eV  dr2=9.05e1  M=10.000 μB ∫|m|=13.068 μB
SCF iter  15: F=-93704.076240 eV  dr2=2.28e-3  M=10.871 μB ∫|m|=12.486 μB
SCF iter  29: F=-93704.085007 eV  dr2=2.00e-6  M=10.924 μB ∫|m|=12.495 μB
SCF converged after 29 iterations
Magnetization: 10.9243 μB (193.4622 up, 182.5378 down)
Absolute magnetization: 12.4862 μB (∫|ρ↑−ρ↓|, with the PAW one-centre terms)
E sigma→0 (E₀):  -93704.082517 eV

Our DFT code, spin-polarised r²SCAN+U with U in eV of V 4.56, polymorph F2 (state F2-1), seeded moments: nominal charges (some lines and columns)
Crystal: 42 atoms, lattice volume = 557.135 Å³
Starting moments: Σ|m| = 0.13 μB on 1 of 42 sites
SCF iter   1: dr2=2.84e2  M=0.003 μB ∫|m|=0.057 μB
SCF iter   2: dr2=6.36e2  M=0.012 μB ∫|m|=0.063 μB
SCF iter  26: F=-93699.126791 eV  dr2=9.82e-1  M=-1.813 μB ∫|m|=6.107 μB
SCF iter  50: F=-93701.143286 eV  dr2=1.75e-6  M=-2.000 μB ∫|m|=7.129 μB
SCF converged after 50 iterations
Magnetization: -2.0000 μB (187.0000 up, 189.0000 down)
Absolute magnetization: 8.2195 μB (∫|ρ↑−ρ↓|, with the PAW one-centre terms)
E sigma→0 (E₀):  -93701.143286 eV

Our DFT code, spin-polarised r²SCAN+U with U in eV of V 4.56, polymorph F2 (state F2-1), seeded moments: last state (some lines and columns)
Crystal: 42 atoms, lattice volume = 557.135 Å³
Starting moments: Σ|m| = 11.4 μB on 7 of 42 sites
SCF iter   1: dr2=4.17e1  M=10.829 μB ∫|m|=13.266 μB
SCF iter   2: dr2=2.36e1  M=10.621 μB ∫|m|=13.073 μB
SCF iter   9: dr2=1.13e-2  M=10.827 μB ∫|m|=12.428 μB
SCF iter  16: F=-93704.085014 eV  dr2=1.36e-5  M=10.926 μB ∫|m|=12.504 μB
SCF converged after 16 iterations
Magnetization: 10.9264 μB (193.4632 up, 182.5368 down)
Absolute magnetization: 12.4946 μB (∫|ρ↑−ρ↓|, with the PAW one-centre terms)
E sigma→0 (E₀):  -93704.082576 eV

Our DFT code, spin-polarised r²SCAN+U with U in eV of V 4.37, polymorph S420, seeded moments: free atoms (some lines and columns)
Crystal: 42 atoms, lattice volume = 592.831 Å³
Starting moments: Σ|m| = 10.27 μB on 6 of 42 sites
SCF iter   1: F=-93621.579589 eV  dr2=1.07e2  M=13.146 μB ∫|m|=16.567 μB
SCF iter   2: F=-93685.889077 eV  dr2=3.04e1  M=12.000 μB ∫|m|=15.203 μB
SCF iter  14: F=-93706.020553 eV  dr2=4.14e-4  M=12.000 μB ∫|m|=12.747 μB
SCF iter  26: F=-93706.028031 eV  dr2=3.27e-6  M=12.000 μB ∫|m|=12.737 μB
SCF converged after 26 iterations
Magnetization: 12.0000 μB (194.0000 up, 182.0000 down)
Absolute magnetization: 12.7300 μB (∫|ρ↑−ρ↓|, with the PAW one-centre terms)
E sigma→0 (E₀):  -93706.028031 eV

Our DFT code, spin-polarised r²SCAN+U with U in eV of V 4.37, polymorph S420, a start without moments: nominal charges (some lines and columns)
Crystal: 42 atoms, lattice volume = 592.831 Å³
SCF iter   1: dr2=1.12e2  M=0.000 μB ∫|m|=0.000 μB
SCF iter   2: dr2=3.12e2  M=0.000 μB ∫|m|=0.000 μB
SCF iter  20: F=-93694.600762 eV  dr2=2.26e-2  M=0.000 μB ∫|m|=0.000 μB
SCF iter  39: F=-93694.645408 eV  dr2=2.34e-5  M=0.000 μB ∫|m|=0.000 μB
SCF converged after 39 iterations
Magnetization: 0.0000 μB (188.0000 up, 188.0000 down)
Absolute magnetization: 0.0000 μB (∫|ρ↑−ρ↓|)
E sigma→0 (E₀):  -93694.645408 eV

Our DFT code, spin-polarised r²SCAN+U with U in eV of V 4.37, polymorph S420, seeded moments: last state (some lines and columns)
Crystal: 42 atoms, lattice volume = 592.831 Å³
Starting moments: Σ|m| = 11.93 μB on 6 of 42 sites
SCF iter   1: dr2=4.59e1  M=12.014 μB ∫|m|=14.141 μB
SCF iter   2: dr2=1.66e1  M=12.000 μB ∫|m|=13.295 μB
SCF iter   8: dr2=8.26e-4  M=12.000 μB ∫|m|=12.854 μB
SCF iter  15: F=-93706.027993 eV  dr2=4.27e-6  M=12.000 μB ∫|m|=12.736 μB
SCF converged after 15 iterations
Magnetization: 12.0000 μB (194.0000 up, 182.0000 down)
Absolute magnetization: 12.7299 μB (∫|ρ↑−ρ↓|, with the PAW one-centre terms)
E sigma→0 (E₀):  -93706.027993 eV

Our DFT code, spin-polarised r²SCAN+U with U in eV of V 4.39, polymorph F3 (state F3-8), seeded moments: free atoms (some lines and columns)
Crystal: 63 atoms, lattice volume = 883.959 Å³
Starting moments: Σ|m| = 14.23 μB on 9 of 63 sites
SCF iter   1: F=-140362.708623 eV  dr2=2.38e2  M=18.391 μB ∫|m|=23.361 μB
SCF iter   2: F=-140520.602353 eV  dr2=5.37e1  M=17.000 μB ∫|m|=21.779 μB
SCF iter  16: F=-140558.340835 eV  dr2=1.29e-3  M=17.000 μB ∫|m|=18.211 μB
SCF iter  31: F=-140558.374831 eV  dr2=4.56e-6  M=17.000 μB ∫|m|=18.204 μB
SCF converged after 31 iterations
Magnetization: 17.0000 μB (290.5000 up, 273.5000 down)
Absolute magnetization: 18.1937 μB (∫|ρ↑−ρ↓|, with the PAW one-centre terms)
E sigma→0 (E₀):  -140558.374831 eV

Our DFT code, spin-polarised r²SCAN+U with U in eV of V 4.39, polymorph F3 (state F3-8), a start without moments: nominal charges (some lines and columns)
Crystal: 63 atoms, lattice volume = 883.959 Å³
SCF iter   1: dr2=3.86e2  M=0.000 μB ∫|m|=0.000 μB
SCF iter   2: dr2=5.23e2  M=0.000 μB ∫|m|=0.000 μB
SCF iter  23: F=-140541.104965 eV  dr2=4.01e-1  M=0.000 μB ∫|m|=0.000 μB
SCF iter  45: F=-140541.445170 eV  dr2=2.97e-5  M=0.000 μB ∫|m|=0.000 μB
SCF converged after 45 iterations
Magnetization: 0.0000 μB (282.0000 up, 282.0000 down)
Absolute magnetization: 0.0000 μB (∫|ρ↑−ρ↓|)
E sigma→0 (E₀):  -140541.431924 eV

Our DFT code, spin-polarised r²SCAN+U with U in eV of V 4.39, polymorph F3 (state F3-8), seeded moments: last state (some lines and columns)
Crystal: 63 atoms, lattice volume = 883.959 Å³
Starting moments: Σ|m| = 16.92 μB on 9 of 63 sites
SCF iter   1: dr2=1.34e2  M=19.466 μB ∫|m|=22.138 μB
SCF iter   2: dr2=3.08e1  M=17.000 μB ∫|m|=18.751 μB
SCF iter   8: dr2=3.83e-3  M=17.000 μB ∫|m|=18.343 μB
SCF iter  15: F=-140558.374941 eV  dr2=3.63e-6  M=17.000 μB ∫|m|=18.206 μB
SCF converged after 15 iterations
Magnetization: 17.0000 μB (290.5000 up, 273.5000 down)
Absolute magnetization: 18.1958 μB (∫|ρ↑−ρ↓|, with the PAW one-centre terms)
E sigma→0 (E₀):  -140558.374941 eV
